# Phonons of RbXeF5 in DFT: RbXeF3

Calculated with VASP (r²SCAN+rVV10) and phonopy.

## The displacements

| Run | Atom | Displacement (Å) | Energy above the undisplaced cell (meV) | Restoring force over displacement (eV/Å²) | Electronic steps |
| --- | --- | --- | --- | --- | --- |
| 1 | F 1 | 0.0134 0.0000 0.0148 | 2.78 | 5.187 | 10 |
| 2 | F 1 | 0.0134 −0.0000 −0.0148 | 3.34 | 7.809 | 14 |
| 3 | F 1 | −0.0117 0.0162 0.0000 | 3.17 | 4.658 | 13 |
| 4 | F 9 | −0.0117 0.0162 0.0000 | 3.72 | 7.240 | 14 |
| 5 | F 9 | 0.0134 0.0000 0.0148 | 1.38 | 8.697 | 5 |
| 6 | F 17 | 0.0134 0.0000 0.0148 | 3.00 | 5.361 | 14 |
| 7 | F 17 | −0.0117 0.0162 0.0000 | 3.38 | 7.027 | 15 |
| 8 | F 33 | −0.0117 0.0162 0.0000 | 3.28 | 6.717 | 11 |
| 9 | F 33 | 0.0134 0.0000 0.0148 | 1.77 | 9.602 | 11 |
| 10 | Rb 41 | 0.0134 0.0000 0.0148 | 2.46 | 2.479 | 15 |
| 11 | Rb 41 | −0.0117 0.0162 0.0000 | 2.61 | 3.281 | 14 |
| 12 | Xe 49 | 0.0150 −0.0104 0.0083 | 10.03 | 40.867 | 13 |
| 13 | Xe 53 | 0.0150 −0.0104 0.0083 | 5.74 | 19.137 | 14 |
| 14 | F 1 | −0.0134 −0.0000 −0.0148 | 3.02 | 5.121 | 17 |
| 15 | F 1 | −0.0134 0.0000 0.0148 | 3.68 | 8.325 | 14 |
| 16 | F 1 | 0.0117 −0.0162 −0.0000 | 2.52 | 4.801 | 5 |
| 17 | F 9 | 0.0117 −0.0162 −0.0000 | 2.97 | 7.277 | 14 |
| 18 | F 9 | −0.0134 −0.0000 −0.0148 | 2.10 | 8.380 | 11 |
| 19 | F 17 | −0.0134 −0.0000 −0.0148 | 2.96 | 5.463 | 15 |
| 20 | F 17 | 0.0117 −0.0162 −0.0000 | 3.32 | 7.527 | 14 |
| 21 | F 33 | 0.0117 −0.0162 −0.0000 | 3.12 | 6.436 | 14 |
| 22 | F 33 | −0.0134 −0.0000 −0.0148 | 2.31 | 10.524 | 10 |
| 23 | Rb 41 | −0.0134 −0.0000 −0.0148 | 2.34 | 2.512 | 18 |
| 24 | Rb 41 | 0.0117 −0.0162 −0.0000 | 2.50 | 3.233 | 14 |
| 25 | Xe 49 | −0.0150 0.0104 −0.0083 | 10.09 | 40.812 | 15 |
| 26 | Xe 53 | −0.0150 0.0104 −0.0083 | 5.71 | 19.153 | 12 |

## The run that the report quotes

```
DAV:   7    -0.508373504556E+03   -0.23004E-03   -0.17695E-03   880   0.151E-01    0.136E+00
DAV:   8    -0.508373498260E+03    0.62961E-05   -0.29717E-04   960   0.768E-02    0.981E-01
DAV:   9    -0.508373458565E+03    0.39695E-04   -0.58809E-05   904   0.364E-02    0.734E-01
DAV:  10    -0.508373432979E+03    0.25586E-04   -0.21328E-05   688   0.249E-02    0.574E-01
DAV:  11    -0.508373405814E+03    0.27165E-04   -0.47305E-05   824   0.356E-02    0.349E-01
DAV:  12    -0.508373396067E+03    0.97475E-05   -0.65667E-05   864   0.340E-02    0.114E-01
DAV:  13    -0.508373394785E+03    0.12814E-05   -0.35407E-06   400   0.823E-03
   1 F= -.50837339E+03 E0= -.50837339E+03  d E =-.193021E-14
```

```
  FREE ENERGIE OF THE ION-ELECTRON SYSTEM (eV)
  ---------------------------------------------------
  free  energy   TOTEN  =      -508.37339479 eV

  energy  without entropy=     -508.37339479  energy(sigma->0) =     -508.37339479
 POSITION                                       TOTAL-FORCE (eV/Angst)
 -----------------------------------------------------------------------------------
      1.20802      5.96601      3.40661         0.008746     -0.010077     -0.004125
      1.20802      5.96601     -4.09428         0.014321     -0.009710     -0.003840
     11.41876      1.24949     -0.34384         0.000591     -0.018557     -0.000357
      4.61160      1.24949     -0.34384         0.050490     -0.060555      0.031441
     -1.20802      5.96601      3.40661        -0.017200     -0.004128     -0.010329
      5.59914      5.96601      3.40661        -0.009559     -0.014290     -0.000422
      9.00271      1.24949     -0.34384        -0.011627     -0.011906     -0.001567
      2.19556      1.24949     -0.34384         0.088531     -0.093790      0.063797
      4.79734      0.00000      4.53205         0.017768     -0.002977     -0.013880
      4.79734     -0.00000     -2.96884         0.033248     -0.004082      0.000141
      8.20092      4.71652      0.78161         0.037684     -0.000787     -0.002185
      1.39376      4.71652      0.78161         0.032406      0.006591     -0.002060
      8.81698     -0.00000     -2.96884        -0.031124     -0.002403      0.000157
      8.81698      0.00000      4.53205        -0.050679     -0.003409     -0.013946
      5.41340      4.71652      0.78161        -0.030340     -0.000243     -0.002310
     -1.39376      4.71652      0.78161        -0.035394      0.006538     -0.002478
      3.40358      1.64428      1.93751         0.053110     -0.049192      0.012886
     10.21073      1.64428      1.93751        -0.003043     -0.005900     -0.003413
      6.80715      6.36079     -1.81294        -0.001031     -0.004479     -0.004598
     -0.00000      6.36079     -1.81294        -0.001871      0.003269      0.003654
      5.59914      3.46702     -4.09428        -0.006995      0.019230      0.001076
      5.59914      3.46702      3.40661        -0.007900      0.013353     -0.001353
      2.19556      8.18354     -0.34384        -0.013086      0.010449     -0.003566
     -4.61160      8.18354     -0.34384         0.065275     -0.000598      0.037955
      1.20802      3.46702      3.40661         0.005919      0.020473      0.004433
      8.01518      3.46702      3.40661         0.006929      0.016711     -0.003236
      4.61160      8.18354     -0.34384         0.003616      0.015425     -0.001438
     -2.19556      8.18354     -0.34384         0.082492     -0.042580      0.000019
     -3.40358      7.78876      1.93751         0.054379     -0.104894      0.076857
      3.40358      7.78876      1.93751        -0.001618      0.005207     -0.001190
      6.80716      3.07224     -1.81294         0.001059      0.006582     -0.003056
      0.00000      3.07224     -1.81294        -0.002686      0.014146     -0.011213
      5.20654      0.00000      1.74895         0.118685     -0.037417      0.074970
     12.01370      0.00000      1.74895        -0.006781     -0.001130      0.007296
      1.80296      4.71652      5.49939         0.002729     -0.000699      0.010858
      1.80296      4.71652     -2.00150        -0.000569      0.003386      0.007530
      1.60061      0.00000      1.74895         0.066352     -0.037221      0.019255
      8.40777      0.00000      1.74895        -0.017770     -0.001140      0.013325
      5.00419      4.71652     -2.00150        -0.001520      0.002938      0.008885
      5.00419      4.71652      5.49939        -0.004898      0.002748      0.012259
      3.40358      2.43349      4.81536        -0.002039     -0.003362     -0.007600
      3.40358      2.43349     -2.68553        -0.007604     -0.013801      0.013577
      6.80716      7.15000      1.06492         0.004626      0.008379     -0.008749
      0.00000      7.15000      1.06492         0.027343     -0.024908     -0.004103
      3.40358      6.99955     -2.68553        -0.002247     -0.000681      0.008368
      3.40358      6.99955      4.81536        -0.007803      0.005668     -0.008206
      6.80716      2.28303      1.06492         0.005125      0.019016     -0.008040
      0.00000      2.28303      1.06492         0.025476     -0.013998     -0.012768
     -3.38860      9.42266      0.76754        -0.614821      0.447506     -0.298321
     10.21074      0.00000      0.75929         0.033325      0.005368      0.007164
      6.80716      4.71652     -2.99116         0.006353     -0.019702      0.010054
      0.00000      4.71652     -2.99116         0.004123     -0.022471      0.009783
      6.80716     -0.00000     -2.94967         0.004731      0.004156     -0.013660
      6.80716      0.00000      4.55122         0.043875      0.004133      0.022173
      3.40358      4.71652      0.80077        -0.004438     -0.009978     -0.002424
      3.40358      4.71652     -6.70012        -0.004667     -0.010207     -0.003480
 -----------------------------------------------------------------------------------
    total drift:                                0.000191      0.000071      0.003677
```

## Frequencies at the wave vectors that the supercell holds, in THz

(0.000, 0.500, 0.500): 0.79 0.84 1.36 1.51 1.53 1.85 1.88 2.15 2.18 2.28 2.69 3.01 3.30 3.37 3.51 3.97 4.05 4.44 4.62 6.18 6.65 7.20 7.65 7.67 7.82 8.86 8.99 9.18 9.47 10.21 10.50 11.03 11.29 11.69 11.97 12.00 12.14 13.47 14.46 15.12 15.16 15.42

(0.500, 0.250, 0.250): 1.01 1.04 1.41 1.43 1.64 1.80 1.96 1.98 2.56 2.56 2.83 3.10 3.13 3.16 3.54 3.80 4.42 4.47 4.76 6.14 6.48 7.24 7.53 7.60 7.91 8.94 8.96 9.03 9.57 10.30 10.63 10.74 11.53 11.62 11.75 11.87 12.96 13.10 13.55 15.14 15.14 16.36

Further known sources of error: the electrons' incomplete convergence; the phonons' missing dipole–dipole term.
